# Excerpts of the magnetic runs: MnAsTe4F (part 3 of 3)

These runs are our DFT code's, and start from VASP's structure. Unless another functional is named they are based on r²SCAN, with a Hubbard U where the polymorph has one.

The nominal charges in MnAsTe4F are Mn +4, As +5, Te -2 and F -1.



Starting structure, polymorph S6, as r²SCAN+rVV10 relaxed it
atoms  volume (Å³ an atom)
42     26.466

Our DFT code, linear response in r²SCAN+U, polymorph S6, in a first state, with U in = Mn 4.0 eV, cell repeated 2×1×1
Crystal: 84 atoms, lattice volume = 2223.165 Å³
Mn (atom 6 and its equivalents): n₀ = 5.1858, χ₀ = -0.0503 eV⁻¹, χ = -0.0443 eV⁻¹, U = 2.704 eV
Mn (atom 7 and its equivalents): n₀ = 5.1784, χ₀ = -0.0488 eV⁻¹, χ = -0.0430 eV⁻¹, U = 2.733 eV
Mn (atom 8 and its equivalents): n₀ = 5.1903, χ₀ = -0.0515 eV⁻¹, χ = -0.0450 eV⁻¹, U = 2.798 eV
Mn (atom 9 and its equivalents): n₀ = 5.1789, χ₀ = -0.0485 eV⁻¹, χ = -0.0428 eV⁻¹, U = 2.712 eV
Mn (atom 10 and its equivalents): n₀ = 5.1811, χ₀ = -0.0496 eV⁻¹, χ = -0.0436 eV⁻¹, U = 2.782 eV
Mn (atom 11 and its equivalents): n₀ = 5.1721, χ₀ = -0.0485 eV⁻¹, χ = -0.0428 eV⁻¹, U = 2.766 eV

Our DFT code, linear response in r²SCAN+U, polymorph S6, in the lowest state of the search below, with U in = Mn 2.75 eV, cell repeated 2×1×1
Crystal: 84 atoms, lattice volume = 2223.165 Å³
Mn (atom 6 and its equivalents): n₀ = 5.2096, χ₀ = -0.0612 eV⁻¹, χ = -0.0519 eV⁻¹, U = 2.925 eV
Mn (atom 7 and its equivalents): n₀ = 5.2016, χ₀ = -0.0597 eV⁻¹, χ = -0.0507 eV⁻¹, U = 2.959 eV
Mn (atom 8 and its equivalents): n₀ = 5.2143, χ₀ = -0.0627 eV⁻¹, χ = -0.0527 eV⁻¹, U = 3.020 eV
Mn (atom 9 and its equivalents): n₀ = 5.2020, χ₀ = -0.0593 eV⁻¹, χ = -0.0505 eV⁻¹, U = 2.942 eV
Mn (atom 10 and its equivalents): n₀ = 5.2043, χ₀ = -0.0606 eV⁻¹, χ = -0.0513 eV⁻¹, U = 3.007 eV
Mn (atom 11 and its equivalents): n₀ = 5.1952, χ₀ = -0.0598 eV⁻¹, χ = -0.0507 eV⁻¹, U = 3.006 eV

U by element, polymorph S6. The U used comes from the state before the last search, as the mean over that element's sites, and the last column is how far it moves when recalculated in that search's lowest state
element  U used (eV)  from             change (eV)
Mn       2.75         linear response  0.23

Occupation-matrix control in r²SCAN+U, polymorph S6, Mn with 3 electrons: 12 of 12 starts converged, and the lowest 10 end within 1 meV an ion of each other
above lowest (eV an ion)  gap (eV)  moments (μB)
0.0000                    0.27      Mn |m| 4.18 to 4.21

Our DFT code, U-ramping in r²SCAN+U, polymorph S6 (some columns)
ramp step   1: up U = 0.0000 eV  F+E_penalty+E_count = -225354.09656253 eV  (n_scf = 25, accepted)
ramp step   2: up U = 0.2500 eV  F+E_penalty+E_count = -225353.87094661 eV  (n_scf = 12, accepted)
ramp step   3: up U = 0.5000 eV  F+E_penalty+E_count = -225353.65130086 eV  (n_scf = 12, accepted)
ramp step   4: up U = 1.0000 eV  F+E_penalty+E_count = -225353.22895228 eV  (n_scf = 12, accepted)
ramp step   5: up U = 1.5000 eV  F+E_penalty+E_count = -225352.82778327 eV  (n_scf = 12, accepted)
ramp step   6: up U = 2.2500 eV  F+E_penalty+E_count = -225352.26255750 eV  (n_scf = 13, accepted)
ramp step   7: up U = 2.7500 eV  F+E_penalty+E_count = -225351.90825341 eV  (n_scf = 12, accepted)

The routes to the ground state at that U, polymorph S6. Each is named for its start, which the run is free to leave. The fillings tried have the nominal charge's count of electrons, or one within an electron of it. Where none of them beat the state that the search began with, an element's lowest filling is that state's
route                          E (eV)         gap (eV)  moments (μB)
lowest of all                  -225351.91013  0.284     Mn -4.20,+4.20,-4.18,+4.20,-4.20,+4.21
each element's lowest filling  -225351.90824  0.274     Mn +4.20,+4.21,+4.18,+4.20,+4.20,+4.21
Our code's search              -225351.91013  0.284     Mn -4.20,+4.20,-4.18,+4.20,-4.20,+4.21
U-ramping                      -225351.90825  0.274     Mn +4.20,+4.21,+4.18,+4.20,+4.20,+4.21

The state that goes on, after relaxation of the cell and atoms in r²SCAN+U+D4, polymorph S6
state      atoms  volume (Å³ an atom)  space group  E (eV)         gap (eV)  moments (μB)
filling 1  42     26.604               P1           -225358.34121  0.349     Mn +4.22,+4.22,+4.20,+4.22,+4.22,+4.23

The primitive cell to which the supercells and wavevectors below refer, and its spins, polymorph S6
a =   4.1534  -0.0102   0.0024  (Å; length 4.153)
b =   0.0344  13.6919   0.1894  (Å; length 13.693)
c =   0.0144   5.8221  19.7286  (Å; length 20.570)
element  fractional position   moment (μB)
Mn       0.4714 0.7015 0.3190  +4.22
Mn       0.9729 0.5880 0.2326  +4.22
Mn       0.4819 0.0312 0.6493  +4.20
Mn       0.9783 0.9271 0.5603  +4.22
Mn       0.4624 0.3619 0.9842  +4.22
Mn       0.9613 0.2517 0.8948  +4.23

Collinear spin orders in r²SCAN+U, polymorph S6: the lowest 14 of 38, each against parallel spins in its own supercell (rows of the matrix on the primitive cell)
supercell    spins         above parallel (meV a primitive cell)  gap (eV)
101/010/002  uuuudddddduu  -35.576                                0.23
200/010/001  udududdududu  -35.105                                0.26
101/010/002  udududdududu  -34.985                                0.22
101/010/002  uuuuuudddddd  -34.871                                0.22
101/011/002  uuudddddduuu  -34.870                                0.21
101/010/002  uudddddduuuu  -34.693                                0.23
101/010/002  uudduudduudd  -34.654                                0.22
101/011/002  uududddduduu  -34.313                                0.21
110/020/001  udddduduuuud  -34.146                                0.29
101/010/002  udduudduuddu  -33.583                                0.23
200/010/001  udddduduuuud  -33.506                                0.26
110/020/001  udduuuduuddd  -33.338                                0.29
101/011/002  udddduduuuud  -33.204                                0.21
110/020/001  udduddduuduu  -32.256                                0.29

The order that is called the lowest from here on, polymorph S6
uuuudddddduu in 101/010/002
By total energy a primitive cell, a run in another supercell lies below it, because the two supercells' parallel starts differ by more than its lead over that run. That can come from their k-meshes, or from a parallel start trapped in a higher state, which would flatter its supercell's orders, so this order may not be the lowest.

Heisenberg fit, E = −Σ J s·s′ over pairs of unit spins within 10.25 Å, polymorph S6: 38 orders, rms energy 22.560 meV, rms miss of an order that is left out 1.174 meV
pair   distance (Å)  pairs a cell  J (meV)         error (meV)
Mn–Mn  3.34–3.41     6             -0.598          0.963
Mn–Mn  4.15–4.15     6             -2.049          0.025
Mn–Mn  6.75–6.80     6             not determined
Mn–Mn  6.89–6.95     4             -0.698          0.092
Mn–Mn  7.01–7.04     2             -0.426          0.115
Mn–Mn  8.31–8.31     6             not determined
Mn–Mn  9.02–9.08     3             not determined
Mn–Mn  9.13–9.20     4             not determined
Mn–Mn  9.23–9.30     3             -0.129          0.053
Mn–Mn  9.38–9.41     2             -0.076          0.064
Mn–Mn  9.55–9.61     2             not determined
Mn–Mn  9.67–9.76     4             0.007           0.048
Mn–Mn  9.85–9.92     4             -0.104          0.045
Mn–Mn  10.00–10.09   4             -0.036          0.055
Mn–Mn  10.12–10.22   6             -0.109          0.035
Mn–Mn  10.24–10.24   1             not determined

Our DFT code, HSE06, polymorph S6, the lowest order, run in supercell 101/010/002
Crystal: 84 atoms, lattice volume = 2234.720 Å³
Magnetization: 0.0000 μB (606.0000 up, 606.0000 down)
Absolute magnetization: 59.1589 μB (∫|ρ↑−ρ↓|, with the PAW one-centre terms)
E sigma→0 (E₀):  -450027.913339 eV

Our DFT code, HSE06, polymorph S6, a rival (udududdududu in 101/010/002), run in supercell 101/010/002
Crystal: 84 atoms, lattice volume = 2234.720 Å³
Magnetization: 0.0000 μB (606.0000 up, 606.0000 down)
Absolute magnetization: 59.1515 μB (∫|ρ↑−ρ↓|, with the PAW one-centre terms)
E sigma→0 (E₀):  -450027.917840 eV


Classical Monte Carlo on the fitted couplings, without anisotropy, polymorph S6. Those that aren't determined keep the damped fit's own values. The order parameter m is the root of the spins' share in their strongest wavevector, and the other columns are the largest cell's. χ is from the net moment's mean square with nothing subtracted, so in a cell with a net moment it grows with the cell
T (K)  m, 480 spins  m, 1344 spins  m, 3168 spins  C (k_B a spin)  χ (μB/T a spin)  net moment / saturation  wavevector
0.593  0.792         0.841          0.890          1.01            0.0587           0.002                    0.455 0 0.5
0.787  0.737         0.769          0.872          0.89            0.0731           0.002                    0.455 0 0.5
1.04   0.539         0.531          0.795          1.17            0.0695           0.002                    0.455 0 0.5
1.39   0.605         0.577          0.684          0.99            0.0696           0.003                    0.455 0 0.5
1.84   0.537         0.399          0.617          1.10            0.0657           0.003                    0.455 0 0.5
2.27   0.503         0.380          0.463          1.23            0.0675           0.003                    0.455 0 0.5
3.02   0.474         0.332          0.268          1.11            0.0752           0.004                    0.455 0.667 0.75
4.01   0.447         0.303          0.204          1.21            0.0691           0.004                    0.455 0.833 0.5

Peaks in that Monte Carlo, polymorph S6
spins  peak of m's variance (K)  maximum of smoothed C (K)  its height (k_B a spin)
480    0.63                      1.6                        1.14
1344   2.44                      6.12                       1.15
3168   1.84                      3.48                       1.24
peak of m's variance for 8 sets of couplings drawn from the fit's errors, each cooled through half as many temperatures, 480 spins (K): 3.88, 3.44, 3.16, 3.15, 3.5, 3.86, 6.64, 7.71
their standard deviation (K): 1.75
m at the lowest temperature (0.593 K), from the smallest cell to the largest: 0.792, 0.841, 0.890
the largest cell's strongest wavevector at the 16 temperatures below the peak: 0.455 0 0.5 at 16
its highest m there: 0.890

The lowest order after its own relaxation in r²SCAN+U+D4, polymorph S6. A supercell has its own k-mesh, so this energy doesn't compare with the primitive cell's
state         atoms  volume (Å³ an atom)  space group  E (eV)        gap (eV)  moments (μB)
lowest order  84     26.887               P1           -450716.1197  0.387     Mn |m| 4.19 to 4.23



Our DFT code, the lowest of the runs with spin–orbit coupling, polymorph S6. Fully relativistic potentials give this energy a zero of its own
Magnetization: |M| = 0.0000 μB,  M = (-0.0000, -0.0000, +0.0000) μB
E sigma→0 (E₀):  -450107.831944 eV
--- Hubbard shell moments (per corrected site; Tr N in electrons; μ in μ_B) ---
  shell 0 (Mn): Tr N=5.2038  μ_S=(+3.6762, -2.9684, -0.5466)  μ_L=(+0.0066, -0.0025, -0.0011)  μ=(+3.6828, -2.9709, -0.5478)
  shell 1 (Mn): Tr N=5.1993  μ_S=(+3.6790, -2.9706, -0.5468)  μ_L=(+0.0056, -0.0026, -0.0007)  μ=(+3.6846, -2.9732, -0.5475)
  shell 2 (Mn): Tr N=5.2108  μ_S=(+3.6684, -2.9624, -0.5454)  μ_L=(+0.0060, -0.0031, -0.0017)  μ=(+3.6744, -2.9655, -0.5471)
  shell 3 (Mn): Tr N=5.1984  μ_S=(+3.6805, -2.9719, -0.5472)  μ_L=(+0.0057, -0.0030, -0.0018)  μ=(+3.6862, -2.9748, -0.5490)
  shell 4 (Mn): Tr N=5.1991  μ_S=(-3.6772, +2.9694, +0.5466)  μ_L=(-0.0051, +0.0026, +0.0013)  μ=(-3.6823, +2.9719, +0.5479)
  (the other shells' lines are left out)



Starting structure, polymorph S7, as r²SCAN+rVV10 relaxed it
atoms  volume (Å³ an atom)
14     27.652

Our DFT code, linear response in r²SCAN+U, polymorph S7, in a first state, with U in = Mn 4.0 eV, cell repeated 2×1×1
Crystal: 28 atoms, lattice volume = 774.256 Å³
Mn (atom 2 and its equivalents): n₀ = 5.1835, χ₀ = -0.0503 eV⁻¹, χ = -0.0440 eV⁻¹, U = 2.847 eV
Mn (atom 3 and its equivalents): n₀ = 5.1741, χ₀ = -0.0505 eV⁻¹, χ = -0.0442 eV⁻¹, U = 2.822 eV

Our DFT code, linear response in r²SCAN+U, polymorph S7, in the lowest state of the search below, with U in = Mn 2.83 eV, cell repeated 2×1×1
Crystal: 28 atoms, lattice volume = 774.256 Å³
Mn (atom 2 and its equivalents): n₀ = 5.2052, χ₀ = -0.0607 eV⁻¹, χ = -0.0512 eV⁻¹, U = 3.057 eV
Mn (atom 3 and its equivalents): n₀ = 5.1969, χ₀ = -0.0620 eV⁻¹, χ = -0.0522 eV⁻¹, U = 3.043 eV

U by element, polymorph S7. The U used comes from the state before the last search, as the mean over that element's sites, and the last column is how far it moves when recalculated in that search's lowest state
element  U used (eV)  from             change (eV)
Mn       2.83         linear response  0.22

Occupation-matrix control in r²SCAN+U, polymorph S7, Mn with 3 electrons: 12 of 12 starts converged, and the lowest 11 end within 1 meV an ion of each other
above lowest (eV an ion)  gap (eV)  moments (μB)
0.0000                    0.63      Mn +4.17,+4.21

Our DFT code, U-ramping in r²SCAN+U, polymorph S7 (some columns)
ramp step   1: up U = 0.0000 eV  F+E_penalty+E_count = -75118.21728316 eV  (n_scf = 25, accepted)
ramp step   2: up U = 0.2500 eV  F+E_penalty+E_count = -75118.14042243 eV  (n_scf = 10, accepted)
ramp step   3: up U = 0.5000 eV  F+E_penalty+E_count = -75118.06564027 eV  (n_scf = 10, accepted)
ramp step   4: up U = 1.0000 eV  F+E_penalty+E_count = -75117.92198975 eV  (n_scf = 12, accepted)
ramp step   5: up U = 1.5000 eV  F+E_penalty+E_count = -75117.78574240 eV  (n_scf = 11, accepted)
ramp step   6: up U = 2.2500 eV  F+E_penalty+E_count = -75117.59413544 eV  (n_scf = 12, accepted)
ramp step   7: up U = 2.8300 eV  F+E_penalty+E_count = -75117.45561452 eV  (n_scf = 11, accepted)

The routes to the ground state at that U, polymorph S7. Each is named for its start, which the run is free to leave. The fillings tried have the nominal charge's count of electrons, or one within an electron of it. Where none of them beat the state that the search began with, an element's lowest filling is that state's
route                          E (eV)        gap (eV)  moments (μB)
lowest of all                  -75117.45561  0.632     Mn +4.17,+4.21
each element's lowest filling  -75117.45561  0.632     Mn +4.17,+4.21
Our code's search              -75117.45561  0.632     Mn +4.17,+4.21
U-ramping                      -75117.45561  0.632     Mn +4.17,+4.21

The state that goes on, after relaxation of the cell and atoms in r²SCAN+U+D4, polymorph S7
state      atoms  volume (Å³ an atom)  space group  E (eV)        gap (eV)  moments (μB)
filling 1  14     28.193               P1           -75119.24271  0.331     Mn +4.19,+4.23

The primitive cell to which the supercells and wavevectors below refer, and its spins, polymorph S7
a =   4.0730   0.0171  -0.0084  (Å; length 4.073)
b =  -1.9986   7.9376   0.0058  (Å; length 8.185)
c =   2.0026  -2.0780  12.1908  (Å; length 12.528)
element  fractional position   moment (μB)
Mn       0.5988 0.1797 0.9291  +4.19
Mn       0.2350 0.5262 0.9937  +4.23

Collinear spin orders in r²SCAN+U, polymorph S7: the lowest 14 of 47, each against parallel spins in its own supercell (rows of the matrix on the primitive cell)
supercell    spins     above parallel (meV a primitive cell)  gap (eV)
102/013/004  uuddduud  -9.417                                 0.46
120/040/001  uuuddddu  -9.409                                 0.46
200/010/001  uudd      -9.390                                 0.74
101/011/002  uddu      -9.370                                 0.75
101/010/002  uudd      -9.227                                 0.75
110/020/001  uddu      -9.213                                 0.74
101/010/002  uddu      -6.342                                 0.73
120/040/001  uududdud  -6.246                                 0.45
110/020/001  uudd      -6.228                                 0.73
200/010/001  uddu      -6.208                                 0.73
101/011/002  uudd      -6.065                                 0.73
102/012/003  uuuddu    -5.845                                 0.71
110/030/001  ududdu    -5.777                                 0.71
102/010/003  uududd    -5.744                                 0.70

The order that is called the lowest from here on, polymorph S7
uddu in 101/011/002
It lies 0.047 meV a primitive cell above uuddduud in 102/013/004, and is taken because a near-tie goes to the earlier supercell in a fixed list, and to parallel spins.

Heisenberg fit, E = −Σ J s·s′ over pairs of unit spins within 12.75 Å, polymorph S7: 47 orders, rms energy 5.108 meV, rms miss of an order that is left out 0.121 meV
pair   distance (Å)  pairs a cell  J (meV)  error (meV)
Mn–Mn  3.41–3.41     2             -0.112   0.013
Mn–Mn  4.07–4.07     2             -2.067   0.012
Mn–Mn  5.39–5.39     1             1.515    0.016
Mn–Mn  6.69–6.71     3             -0.014   0.010
Mn–Mn  6.79–6.79     1             -0.042   0.017
Mn–Mn  8.15–8.15     2             0.029    0.007
Mn–Mn  8.19–8.19     2             0.021    0.008
Mn–Mn  8.22–8.22     2             0.011    0.008
Mn–Mn  9.71–9.71     1             0.003    0.021
Mn–Mn  9.82–9.82     1             -0.007   0.021
Mn–Mn  9.98–9.98     2             -0.178   0.008
Mn–Mn  10.07–10.07   2             -0.170   0.008
Mn–Mn  10.54–10.54   2             0.019    0.015
Mn–Mn  10.59–10.59   1             0.005    0.015
Mn–Mn  11.32–11.32   1             -0.011   0.015
Mn–Mn  11.38–11.38   1             -0.019   0.016
Mn–Mn  12.03–12.03   2             -0.024   0.010
Mn–Mn  12.22–12.22   2             0.010    0.011
Mn–Mn  12.34–12.34   1             -0.051   0.015
Mn–Mn  12.53–12.53   2             0.001    0.007
Mn–Mn  12.55–12.55   2             -0.011   0.006

Our DFT code, HSE06, polymorph S7, the lowest order, run in supercell 101/011/002
Crystal: 28 atoms, lattice volume = 789.391 Å³
Magnetization: 0.0000 μB (202.0000 up, 202.0000 down)
Absolute magnetization: 19.7852 μB (∫|ρ↑−ρ↓|, with the PAW one-centre terms)
E sigma→0 (E₀):  -150009.425376 eV

Our DFT code, HSE06, polymorph S7, a rival (uudd in 101/011/002), run in supercell 101/011/002
Crystal: 28 atoms, lattice volume = 789.391 Å³
Magnetization: 0.0000 μB (202.0000 up, 202.0000 down)
Absolute magnetization: 19.6949 μB (∫|ρ↑−ρ↓|, with the PAW one-centre terms)
E sigma→0 (E₀):  -150009.426621 eV


Classical Monte Carlo on the fitted couplings, without anisotropy, polymorph S7. The order parameter m is the root of the spins' share in their strongest wavevector, and the other columns are the largest cell's. χ is from the net moment's mean square with nothing subtracted, so in a cell with a net moment it grows with the cell
T (K)  m, 480 spins  m, 1536 spins  m, 4224 spins  C (k_B a spin)  χ (μB/T a spin)  net moment / saturation  wavevector
1.94   0.706         0.887          0.898          0.91            0.0836           0.003                    0.455 0.833 0.875
2.39   0.667         0.830          0.869          1.27            0.0762           0.003                    0.455 0.833 0.875
3.18   0.542         0.788          0.826          1.24            0.071            0.003                    0.455 0.833 0.875
4.21   0.492         0.505          0.759          1.24            0.0846           0.004                    0.455 0.833 0.875
5.21   0.429         0.311          0.696          1.10            0.0742           0.004                    0.455 0.833 0.875
6.92   0.374         0.249          0.299          1.26            0.077            0.005                    0.455 0.75 0.75
9.18   0.319         0.201          0.155          1.40            0.0844           0.006                    0.455 0.75 0.75
11.3   0.283         0.174          0.120          1.14            0.0929           0.007                    0.455 0.75 0.75
15.1   0.232         0.144          0.093          0.81            0.102            0.009                    0.455 0.75 0.875

Peaks in that Monte Carlo, polymorph S7
spins  peak of m's variance (K)  maximum of smoothed C (K)  its height (k_B a spin)
480    1.51                      11.3                       1.19
1536   4.3                       4.21                       1.50
4224   6.45                      6                          1.37
peak of m's variance for 8 sets of couplings drawn from the fit's errors, each cooled through half as many temperatures, 480 spins (K): 2.71, 5.56, 6.6, 2.03, 2.27, 5.35, 2.54, 2.7
their standard deviation (K): 1.8
m at the lowest temperature (0.542 K), from the smallest cell to the largest: 0.931, 0.968, 0.969
the largest cell's strongest wavevector at the 38 temperatures below the peak: 0.455 0.833 0.875 at 38
its highest m there: 0.969

The lowest order after its own relaxation in r²SCAN+U+D4, polymorph S7. A supercell has its own k-mesh, so this energy doesn't compare with the primitive cell's
state         atoms  volume (Å³ an atom)  space group  E (eV)         gap (eV)  moments (μB)
lowest order  28     28.178               P1           -150238.50506  0.465     Mn +4.19,-4.22,-4.19,+4.22


Our DFT code, the lowest of the runs with spin–orbit coupling, polymorph S7. Fully relativistic potentials give this energy a zero of its own
Magnetization: |M| = 0.0000 μB,  M = (-0.0000, +0.0000, -0.0000) μB
E sigma→0 (E₀):  -150035.905720 eV
--- Hubbard shell moments (per corrected site; Tr N in electrons; μ in μ_B) ---
  shell 0 (Mn): Tr N=5.2000  μ_S=(+4.2079, +2.0932, +0.7312)  μ_L=(+0.0064, +0.0015, +0.0006)  μ=(+4.2143, +2.0947, +0.7318)
  shell 1 (Mn): Tr N=5.1923  μ_S=(-4.2159, -2.0972, -0.7324)  μ_L=(-0.0061, -0.0031, -0.0014)  μ=(-4.2220, -2.1003, -0.7338)
  shell 2 (Mn): Tr N=5.2000  μ_S=(-4.2079, -2.0932, -0.7312)  μ_L=(-0.0064, -0.0015, -0.0006)  μ=(-4.2143, -2.0947, -0.7318)
  shell 3 (Mn): Tr N=5.1923  μ_S=(+4.2159, +2.0972, +0.7324)  μ_L=(+0.0061, +0.0031, +0.0014)  μ=(+4.2220, +2.1003, +0.7338)



